# Local structure and the atoms' vibrations: TiMn2Se4O2, polymorph F1

The nominal charges in TiMn2Se4O2 are Ti +4, Mn +4, Se -2 and O -2.

Local structure and the atoms' vibrations of polymorph F1: near contacts, from the learned potential's harmonic phonons
Polymorph F1's values are those of ordering F1-1 (P2_1, 18 atoms) alone. It stands for 100% of the weight at 300 K, which is its own and that of any other orderings that weren't calculated and are assigned to it. It is periodic, so disorder among the sites isn't included.
| Pair | Contacts in the primitive cell | Mean length (Å) | Static variance (Å²) | Thermal σ² at 20 K (Å²) | At 300 K | Range of lengths (Å) | Range of σ² at 300 K |
| --- | --- | --- | --- | --- | --- | --- | --- |
| Ti–O | 6 | 1.833 | 0.0004 | 0.0024 | 0.0029 | 1.806 to 1.854 | 0.0027 to 0.0034 |
| Mn–O | 4 | 2.043 | 0.0002 | 0.0033 | 0.0051 | 2.028 to 2.058 | 0.0044 to 0.0057 |
| Ti–Se | 6 | 2.759 | 0.0015 | 0.0028 | 0.0079 | 2.722 to 2.813 | 0.0067 to 0.0097 |
| Mn–Se | 16 | 2.653 | 0.0024 | 0.0029 | 0.0080 | 2.581 to 2.749 | 0.0058 to 0.0115 |
| Se–Se | 4 | 2.364 | 0.0001 | 0.0015 | 0.0027 | 2.353 to 2.374 | 0.0025 to 0.0028 |

The atoms' vibrations in F1, where β is the reduced partition function ratio for a nominal isotope one unit heavier than the element's mean mass
| Element | Kinetic energy at 300 K (meV) | Mean force constant (N/m) | 1000 ln β per mass unit at 300 K | At 600 K |
| --- | --- | --- | --- | --- |
| O | 51.80 | 186 | 29.62 | 8.08 |
| Ti | 47.21 | 349 | 6.67 | 1.78 |
| Mn | 41.05 | 102 | 1.57 | 0.40 |
| Se | 40.86 | 133 | 1.01 | 0.26 |

Limits and warnings
The motion is harmonic, so the peaks are symmetric. These values have no error bar of their own.
The potential has no spins, so magnetic order, its heat capacity and its coupling to the lattice are left out.
No separate long-range electric term is added to the phonons, so the splitting of longitudinal from transverse optical modes is missing at Γ and rough near it.

Wall time and hardware
The phonons, the pair distributions and the neutron spectra together, in the learned potential, for F1 (18 atoms in the cell): 20 s on one H100 and 20 CPU cores, both shared with up to five other calculations.
